# Thermal expansion and heat capacity: Rb9Ca5Sn4H27, polymorph S7

The nominal charges in Rb9Ca5Sn4H27 are Rb +1, Ca +2, Sn +2 and H -1.

Thermal expansion and heat capacity of polymorph S7, from harmonic phonons in the learned potential
| At 300 K | Value | Error bar | The bar covers |
| --- | --- | --- | --- |
| Volume expansion, first order (10⁻⁶/K) | 116.0 | ±11.3 | supercell, mesh and strain |
| Grüneisen parameter, αBV/Cv | 1.15 | ±0.12 | supercell, mesh and strain |
| Cp (J/(K mol of atoms)) | 17.18 | ±1.07 | supercell, mesh and strain; the expansion's bar |
| Vibrational entropy (J/(K mol of atoms)) | 24.34 | ±0.01 | supercell, mesh and strain |
| Static bulk modulus (GPa) | 13.5 | ±0.1 | supercell, mesh and strain |
| Cp (J/(g K)) | 0.525 | ±0.033 | supercell, mesh and strain; the expansion's bar |
| Debye temperature of the hot limit, from the mean square frequency (K) | 1551 | not calculated | nothing |

Linear expansion of S7 at 300 K, to first order (10⁻⁶/K)
| Run | Along a | Along b | Along c | Least principal value | Middle | Greatest |
| --- | --- | --- | --- | --- | --- | --- |
| Main | 43.8 | 17.3 | 54.3 | 0.4 | 13.0 | 102.6 |
| Repeated with other settings | 27.6 | 21.0 | 70.2 | −53.7 | 9.2 | 171.7 |

Against temperature
| T (K) | Volume expansion, first order (10⁻⁶/K) | Volume expansion, quasi-harmonic over volume (10⁻⁶/K) | Cp, first order (J/(g K)) | Bulk modulus, quasi-harmonic over volume (GPa) |
| --- | --- | --- | --- | --- |
| 100 | 82.8 | none | 0.295 | none |
| 200 | 103.2 | none | 0.422 | none |
| 300 | 116.0 | none | 0.525 | none |

Sources of the error bar on the first-order volume expansion of S7, added in quadrature
| Source | Arithmetic | Change (10⁻⁶/K) |
| --- | --- | --- |
| supercell, mesh and strain | 127.24 − 115.95 | 11.29 |

Limits and warnings
No bar covers anharmonicity beyond the quasi-harmonic level or the functional's error.
The two runs' linear values differ by over half of their range, so the anisotropy isn't resolved.
For S7 the route over volume gave too little to compare with, so the expansion's bar lacks the two theories' difference, which may be its largest part.
In S7 87% of the rms force at 100 K isn't harmonic, so its values at that temperature and above are rough.
No separate long-range electric term is added to the phonons, so the splitting of longitudinal from transverse optical modes is missing at Γ and rough near it.
Values above room temperature assume that the phase survives.

Wall time and hardware
The relaxation and the phonons at rest, under strain and at each volume, with their tests, in the learned potential, for S7 (45 atoms in the cell): 65 s on one H100 and 20 CPU cores, both shared with up to five other calculations.
